# Thermodynamic integration for Zn: Zn3Ga8Co

Its self-consistent runs, the preliminary ones and those for corrections included. Energies and band edges depend on the cutoff and k-points, and different programs and functionals share no zero
| Program | Functional | Cutoff (eV) | Cell | Å³/atom | k-points | Energy (eV) | Pressure (GPa) | Largest force (eV/Å) |
| --- | --- | --- | --- | --- | --- | --- | --- | --- |
| VASP | r2scan+rvv10 | 600 | Zn2 | 14.220 | 135 | −16.99179 | −0.158 | 0.0000 |
| VASP | r2scan+rvv10 | 600 | Zn16 | 18.099 | 53 | −129.35253 | 1.828 | 2.8540 |
| VASP | r2scan+rvv10 | 600 | Zn24 | 14.257 | 26 | −202.46566 | 3.389 | 1.1467 |
| VASP | r2scan+rvv10 | 600 | Zn18 | 16.627 | 42 | −146.68996 | 2.354 | 4.4710 |
| VASP | r2scan+rvv10 | 600 | Zn18 | 15.144 | 42 | −148.60693 | 4.273 | 2.4666 |
| VASP | r2scan+rvv10 | 600 | Zn16 | 16.348 | 53 | −131.07004 | 2.713 | 3.0651 |
| VASP | r2scan+rvv10 | 600 | Zn24 | 16.326 | 26 | −198.80656 | −3.629 | 1.7747 |
| VASP | r2scan+rvv10 | 600 | Zn18 | 16.560 | 42 | −148.82635 | −1.280 | 2.2187 |
| VASP | r2scan+rvv10 | 600 | Zn18 | 15.200 | 42 | −150.33963 | −0.461 | 1.9053 |
| VASP | r2scan+rvv10 | 600 | Zn16 | 16.796 | 53 | −130.80196 | −0.250 | 3.2175 |
| VASP | r2scan+rvv10 | 600 | Zn24 | 15.795 | 26 | −199.57852 | −1.527 | 1.5653 |
| VASP | r2scan+rvv10 | 600 | Zn18 | 14.549 | 42 | −152.01868 | −0.006 | 1.1287 |
| VASP | r2scan+rvv10 | 600 | Zn18 | 15.326 | 42 | −149.29214 | 2.753 | 2.9522 |
| VASP | r2scan+rvv10 | 600 | Zn16 | 14.414 | 53 | −134.73322 | 1.281 | 1.1012 |
| VASP | r2scan+rvv10 | 600 | Zn24 | 18.313 | 26 | −194.73956 | −1.048 | 2.8477 |
| VASP | r2scan+rvv10 | 600 | Zn18 | 15.623 | 42 | −150.26818 | −1.175 | 1.4728 |
| VASP | r2scan+rvv10 | 600 | Zn18 | 17.403 | 42 | −147.10334 | −0.682 | 2.2181 |
| VASP | r2scan+rvv10 | 600 | Zn16 | 17.043 | 53 | −130.32839 | 0.686 | 1.9309 |
| VASP | r2scan+rvv10 | 600 | Zn24 | 16.938 | 26 | −196.37725 | −0.746 | 3.4897 |
